# Thermoelectric transport: Ca2GaBr3O10, polymorph S6

The nominal charges in Ca2GaBr3O10 are Ca +2, Ga +1, Br +5 and O -2.

Seebeck coefficient from the bands alone at 300 K, by net doping, for S6 with a gap of 2.10 eV, in μV/K (VASP, r²SCAN without spin–orbit coupling; BoltzTraP2; ± is the largest change with a tenth of the k-points left out)
| State | Carriers | 10¹⁸ per cm³ | 10¹⁹ | 10²⁰ | 10¹⁹, with the rate following the density of states |
| --- | --- | --- | --- | --- | --- |
| S6 | holes (too heavy for band transport) | +645 | +447 ± 2 | +251 | +396 |

Flat bands
The electrons of S6 have a mass over 30, so a band's Seebeck coefficient doesn't apply to them.

Spins
No Hubbard term is added. The moments were started opposed, as in the lowest of the calculated orders, and the cell ended with 4.0 μB. That state is kept at every temperature. That parts the two spins' edges by 51 meV for holes and 360 meV for electrons. Once heat disorders the moments both spins would count alike, which can double a band's effective density of states and add up to (k/e) ln 2 to the size of its Seebeck coefficient.

No power factor or zT
Neither is given for holes and electrons, since their scattering wasn't calculated.
